# A search for the first reaction for F1-1: Cs3K4Hg9Au2Cl27

Its self-consistent runs, the preliminary ones and those for corrections included. Energies and band edges depend on the cutoff and k-points, and different programs and functionals share no zero
| Program | Functional | Cutoff (eV) | Cell | Å³/atom | k-points | Energy (eV) | Pressure (GPa) | Largest force (eV/Å) |
| --- | --- | --- | --- | --- | --- | --- | --- | --- |
| VASP | r2scan+rvv10 (spin) | 500 | Cs2Au2Cl6 | 30.196 | 5 | −198.73638 |  | 0.2678 |
| VASP | r2scan+rvv10 | 600 | Cs2Au2Cl6 | 29.588 | 5 | −198.77891 | 0.004 | 0.0011 |
| VASP | r2scan+rvv10 | 600 | Cs2Au2Cl6 | 29.588 | 13 | −198.85734 | −0.043 | 0.1184 |
| VASP | r2scan+rvv10 | 600 | Cs2Au2Cl6 | 29.588 | 12 | −198.86231 | −0.046 | 0.1346 |
| VASP | r2scan+rvv10 (spin) | 500 | Cs9Hg9Cl27 | 33.381 | 3 | −895.74312 |  | 0.1173 |
| VASP | r2scan+rvv10 | 600 | Cs9Hg9Cl27 | 30.975 | 2 | −896.28238 | 0.043 | 0.0135 |
| VASP | r2scan+rvv10 | 600 | Cs9Hg9Cl27 | 30.975 | 6 | −896.29569 | 0.070 | 0.0196 |
| VASP | r2scan+rvv10 (spin) | 500 | Cs1Hg5Cl11 | 29.889 | 6 | −350.19690 |  | 0.0297 |
| VASP | r2scan+rvv10 | 600 | Cs1Hg5Cl11 | 27.801 | 6 | −350.36322 | 0.005 | 0.0137 |
| VASP | r2scan+rvv10 | 600 | Cs1Hg5Cl11 | 27.801 | 16 | −350.36467 | 0.059 | 0.0124 |
| VASP | r2scan+rvv10 (spin) | 500 | K4Hg4Cl12 | 27.496 | 6 | −324.95660 |  | 0.0364 |
| VASP | r2scan+rvv10 | 600 | K4Hg4Cl12 | 26.038 | 4 | −325.11151 | 0.029 | 0.0058 |
| VASP | r2scan+rvv10 | 600 | K4Hg4Cl12 | 26.038 | 16 | −325.11242 | 0.098 | 0.0093 |
| VASP | r2scan+rvv10 (spin) | 500 | K6Br10 | 39.671 | 6 | −202.34572 |  | 0.1229 |
| VASP | r2scan+rvv10 | 600 | K6Br10 | 35.269 | 6 | −202.64489 | 0.027 | 0.0568 |
| VASP | r2scan+rvv10 | 600 | K6Br10 | 35.370 | 6 | −202.74057 | 0.012 | 0.0148 |
| VASP | r2scan+rvv10 | 600 | K6Br10 | 35.370 | 19 | −202.74645 | 0.013 | 0.0223 |
| VASP | r2scan+rvv10 (spin) | 500 | K6Br5 | 40.736 | 8 | −133.58860 |  | 0.1427 |
| VASP | r2scan+rvv10 (spin) | 600 | K6Br5 | 38.353 | 10 | −133.70659 | −0.002 | 0.0045 |
| VASP | r2scan+rvv10 | 500 | K6Br5 | 38.353 | 10 | −133.48419 |  | 0.0431 |
| VASP | r2scan+rvv10 (spin) | 500 | K6Br5 | 38.353 | 10 | −133.69507 |  | 0.0043 |
| VASP | r2scan+rvv10 (spin) | 600 | K6Br5 | 38.353 | 22 | −133.70626 | 0.009 | 0.0053 |
| VASP | r2scan+rvv10 (spin) | 600 | K6Br5 | 38.353 | 39 | −133.70629 | 0.007 | 0.0060 |
| VASP | r2scan+rvv10 (spin) | 500 | K1Br1 | 36.099 | 8 | −25.18646 |  | 0.0000 |
| VASP | r2scan+rvv10 | 600 | K1Br1 | 34.927 | 8 | −25.19224 | 0.014 | 0.0000 |
| VASP | r2scan+rvv10 | 600 | K1Br1 | 34.927 | 20 | −25.19265 | 0.019 | 0.0000 |
| VASP | r2scan+rvv10 (spin) | 500 | K2Br2 | 36.709 | 12 | −50.25980 |  | 0.0030 |
| VASP | r2scan+rvv10 | 600 | K2Br2 | 34.938 | 9 | −50.27978 | 0.039 | 0.0009 |
| VASP | r2scan+rvv10 | 600 | K2Br2 | 34.938 | 32 | −50.28071 | 0.050 | 0.0008 |
| VASP | r2scan+rvv10 (spin) | 500 | K4Br4 | 36.502 | 9 | −100.52627 |  | 0.0169 |
| VASP | r2scan+rvv10 | 600 | K4Br4 | 34.962 | 6 | −100.55954 | 0.033 | 0.0024 |
| VASP | r2scan+rvv10 | 600 | K4Br4 | 34.962 | 20 | −100.56140 | 0.039 | 0.0024 |
| VASP | r2scan+rvv10 (spin) | 500 | Hg2Br4 | 34.572 | 9 | −152.83681 |  | 0.0221 |
| VASP | r2scan+rvv10 | 600 | Hg2Br4 | 32.119 | 7 | −152.87808 | 0.015 | 0.0023 |
| VASP | r2scan+rvv10 | 600 | Hg2Br4 | 32.089 | 7 | −152.87813 | 0.002 | 0.0008 |
| VASP | r2scan+rvv10 | 600 | Hg2Br4 | 32.089 | 32 | −152.90250 | −0.038 | 0.0151 |
| VASP | r2scan+rvv10 (spin) | 500 | Au2Br4Cl2Cs2 | 33.418 | 5 | −226.19622 |  | 0.2328 |
| VASP | r2scan+rvv10 | 600 | Au2Br4Cl2Cs2 | 32.506 | 5 | −226.24376 | −0.015 | 0.0014 |
| VASP | r2scan+rvv10 | 600 | Au2Br4Cl2Cs2 | 32.506 | 13 | −226.34141 | −0.094 | 0.1320 |
| VASP | r2scan+rvv10 | 600 | Au2Br4Cl2Cs2 | 32.506 | 12 | −226.34796 | −0.088 | 0.1510 |
| VASP | r2scan+rvv10 (spin) | 500 | Cs2Au2Br6 | 34.832 | 5 | −239.91596 |  | 0.2004 |
| VASP | r2scan+rvv10 | 600 | Cs2Au2Br6 | 33.932 | 5 | −239.95160 | −0.006 | 0.0019 |
| VASP | r2scan+rvv10 | 600 | Cs2Au2Br6 | 33.932 | 13 | −240.04440 | −0.102 | 0.1263 |
| VASP | r2scan+rvv10 | 600 | Cs2Au2Br6 | 33.932 | 12 | −240.05017 | −0.099 | 0.1425 |
| VASP | r2scan+rvv10 (spin) | 500 | Cs2Hg4Cl10 | 31.487 | 6 | −324.31768 |  | 0.0705 |
| VASP | r2scan+rvv10 | 600 | Cs2Hg4Cl10 | 29.067 | 4 | −324.54464 | 0.032 | 0.0276 |
| VASP | r2scan+rvv10 | 600 | Cs2Hg4Cl10 | 29.037 | 5 | −324.55696 | 0.005 | 0.0087 |
| VASP | r2scan+rvv10 | 600 | Cs2Hg4Cl10 | 29.037 | 18 | −324.56315 | 0.065 | 0.0083 |
